# A search for the first reaction for S3: Sr5Ge2Cl2

Its self-consistent runs, the preliminary ones and those for corrections included. Energies and band edges depend on the cutoff and k-points, and different programs and functionals share no zero
| Program | Functional | Cutoff (eV) | Cell | Å³/atom | k-points | Energy (eV) | Pressure (GPa) | Largest force (eV/Å) |
| --- | --- | --- | --- | --- | --- | --- | --- | --- |
| VASP | r2scan+rvv10 (spin) | 500 | Sr1Cl2 | 28.430 | 8 | −39.74294 |  | 0.0000 |
| VASP | r2scan+rvv10 | 600 | Sr1Cl2 | 27.998 | 8 | −39.74831 | −0.010 | 0.0000 |
| VASP | r2scan+rvv10 | 600 | Sr1Cl2 | 27.998 | 16 | −39.74834 | 0.054 | 0.0000 |
| VASP | r2scan+rvv10 (spin) | 500 | Sr8Ge4 | 33.486 | 6 | −218.10864 |  | 0.0395 |
| VASP | r2scan+rvv10 | 600 | Sr8Ge4 | 33.112 | 6 | −218.11987 | −0.012 | 0.0045 |
| VASP | r2scan+rvv10 | 600 | Sr8Ge4 | 33.112 | 18 | −218.18516 | 0.043 | 0.0108 |
| VASP | r2scan+rvv10 (spin) | 500 | Sr4Cl8 | 25.865 | 9 | −159.07157 |  | 0.0276 |
| VASP | r2scan+rvv10 | 600 | Sr4Cl8 | 25.288 | 6 | −159.10204 | 0.018 | 0.0057 |
| VASP | r2scan+rvv10 | 600 | Sr4Cl8 | 25.288 | 20 | −159.10289 | 0.094 | 0.0059 |
| VASP | r2scan+rvv10 (spin) | 500 | Mg4O8 | 9.434 | 8 | −85.56784 |  | 0.1088 |
| VASP | r2scan+rvv10 | 600 | Mg4O8 | 9.289 | 6 | −85.58660 | 0.085 | 0.0065 |
| VASP | r2scan+rvv10 | 600 | Mg4O8 | 9.289 | 22 | −85.58614 | 0.089 | 0.0067 |
| VASP | r2scan+rvv10 (spin) | 500 | Mg1O1 | 9.263 | 16 | −15.89598 |  | 0.0000 |
| VASP | r2scan+rvv10 | 600 | Mg1O1 | 9.173 | 16 | −15.89379 | 0.041 | 0.0000 |
| VASP | r2scan+rvv10 | 600 | Mg1O1 | 9.173 | 47 | −15.89402 | 0.042 | 0.0000 |
| VASP | r2scan+rvv10 (spin) | 500 | Mg12O12 | 9.341 | 7 | −189.66485 |  | 0.0317 |
| VASP | r2scan+rvv10 | 600 | Mg12O12 | 9.227 | 6 | −189.64492 | 0.024 | 0.0032 |
| VASP | r2scan+rvv10 | 600 | Mg12O12 | 9.227 | 14 | −189.64770 | 0.016 | 0.0028 |
| VASP | r2scan+rvv10 (spin) | 500 | Mg8O8 | 9.372 | 8 | −126.07959 |  | 0.0653 |
| VASP | r2scan+rvv10 | 600 | Mg8O8 | 9.251 | 8 | −126.07333 | 0.035 | 0.0068 |
| VASP | r2scan+rvv10 | 600 | Mg8O8 | 9.251 | 21 | −126.07379 | 0.041 | 0.0067 |
| VASP | r2scan+rvv10 (spin) | 500 | Sr8Cl12O2 | 25.685 | 4 | −302.51468 |  | 0.0506 |
| VASP | r2scan+rvv10 | 600 | Sr8Cl12O2 | 25.116 | 4 | −302.56511 | −0.010 | 0.0026 |
| VASP | r2scan+rvv10 | 600 | Sr8Cl12O2 | 25.116 | 12 | −302.56546 | 0.066 | 0.0026 |
| VASP | r2scan+rvv10 (spin) | 500 | Sr2Mg2Ge2 | 25.974 | 9 | −77.94618 |  | 0.0973 |
| VASP | r2scan+rvv10 | 600 | Sr2Mg2Ge2 | 25.791 | 12 | −77.94285 | 0.006 | 0.0026 |
| VASP | r2scan+rvv10 | 600 | Sr2Mg2Ge2 | 25.791 | 40 | −77.97743 | 0.053 | 0.0119 |
| VASP | r2scan+rvv10 (spin) | 500 | Sr12Ge4O4 | 25.893 | 8 | −344.16285 |  | 0.0535 |
| VASP | r2scan+rvv10 | 600 | Sr12Ge4O4 | 25.457 | 8 | −344.19364 | −0.013 | 0.0095 |
| VASP | r2scan+rvv10 | 600 | Sr12Ge4O4 | 25.457 | 12 | −344.23162 | −0.008 | 0.0106 |
